# A comparison of methods: RbCu2BO3

The nominal charges in RbCu2BO3 are Rb +1, Cu +1, B +3 and O -2.

VASP's OUTCAR for polymorph S2, relaxed in r2SCAN+D3(BJ)
  FREE ENERGIE OF THE ION-ELECTRON SYSTEM (eV)
  ---------------------------------------------------
  free  energy   TOTEN  =      -297.77482825 eV
  energy  without entropy=     -297.77482825  energy(sigma->0) =     -297.77482825
 Edisp (eV)   -2.24155
  in kB      -3.12324    -4.68365    -3.15768     0.00000     0.00000     0.00000
  external pressure =       -3.65 kB  Pullay stress =        0.00 kB
 VOLUME and BASIS-vectors are now :
 -----------------------------------------------------------------------------
  energy-cutoff  :      600.00
  volume of cell :      470.18
      direct lattice vectors                 reciprocal lattice vectors
     0.000000000  0.000000000  4.130600462     0.000000000  0.000000000  0.242095552
     9.921018441  0.000000000  0.000000000     0.100796103  0.000000000  0.000000000
     0.000000000 11.473540175  0.000000000     0.000000000  0.087157057  0.000000000
  length of vectors
     4.130600462  9.921018441 11.473540175     0.242095552  0.100796103  0.087157057

VASP's OUTCAR for polymorph S2, relaxed in r2SCAN+D4
  FREE ENERGIE OF THE ION-ELECTRON SYSTEM (eV)
  ---------------------------------------------------
  free  energy   TOTEN  =      -297.16487957 eV
  energy  without entropy=     -297.16487957  energy(sigma->0) =     -297.16487957
  Edisp (eV):   -1.60084
  in kB      -1.73027    -3.30515    -2.87448     0.00000     0.00000     0.00000
  external pressure =       -2.64 kB  Pullay stress =        0.00 kB
 VOLUME and BASIS-vectors are now :
 -----------------------------------------------------------------------------
  energy-cutoff  :      600.00
  volume of cell :      476.34
      direct lattice vectors                 reciprocal lattice vectors
     0.000000000  0.000000000  4.186908887     0.000000000  0.000000000  0.238839685
     9.922296851  0.000000000  0.000000000     0.100783117  0.000000000  0.000000000
     0.000000000 11.466103511  0.000000000     0.000000000  0.087213586  0.000000000
  length of vectors
     4.186908887  9.922296851 11.466103511     0.238839685  0.100783117  0.087213586

VASP's OUTCAR for polymorph S2, relaxed in r2SCAN+rVV10
  FREE ENERGIE OF THE ION-ELECTRON SYSTEM (eV)
  ---------------------------------------------------
  free  energy   TOTEN  =      -288.71907608 eV
  energy  without entropy=     -288.71907608  energy(sigma->0) =     -288.71907608
  in kB      -3.90567    -5.14050    -3.40172     0.00000     0.00000     0.00000
  external pressure =       -4.15 kB  Pullay stress =        0.00 kB
 VOLUME and BASIS-vectors are now :
 -----------------------------------------------------------------------------
  energy-cutoff  :      600.00
  volume of cell :      468.99
      direct lattice vectors                 reciprocal lattice vectors
     0.000000000  0.000000000  4.121585083     0.000000000  0.000000000  0.242625102
     9.914607611  0.000000000  0.000000000     0.100861279  0.000000000  0.000000000
     0.000000000 11.476871693  0.000000000     0.000000000  0.087131757  0.000000000
  length of vectors
     4.121585083  9.914607611 11.476871693     0.242625102  0.100861279  0.087131757

VASP's OUTCAR for polymorph S1, relaxed in r2SCAN+D3(BJ)
  FREE ENERGIE OF THE ION-ELECTRON SYSTEM (eV)
  ---------------------------------------------------
  free  energy   TOTEN  =      -297.72448666 eV
  energy  without entropy=     -297.72448666  energy(sigma->0) =     -297.72448666
 Edisp (eV)   -2.18760
  in kB      -4.88784    -4.56292    -6.18239    -0.00000     0.00000     0.00000
  external pressure =       -5.21 kB  Pullay stress =        0.00 kB
 VOLUME and BASIS-vectors are now :
 -----------------------------------------------------------------------------
  energy-cutoff  :      600.00
  volume of cell :      481.37
      direct lattice vectors                 reciprocal lattice vectors
     4.214514075 -4.991792909  0.000000000     0.118637639 -0.100164412  0.000000000
     4.214514075  4.991792909  0.000000000     0.118637639  0.100164412  0.000000000
     0.000000000  0.000000000 11.440390364     0.000000000  0.000000000  0.087409605
  length of vectors
     6.533002781  6.533002781 11.440390364     0.155266863  0.155266863  0.087409605

VASP's OUTCAR for polymorph S1, relaxed in r2SCAN+D4
  FREE ENERGIE OF THE ION-ELECTRON SYSTEM (eV)
  ---------------------------------------------------
  free  energy   TOTEN  =      -297.12776649 eV
  energy  without entropy=     -297.12776649  energy(sigma->0) =     -297.12776649
  Edisp (eV):   -1.56611
  in kB      -4.64909    -4.90544    -6.75782     0.00000     0.00000     0.00000
  external pressure =       -5.44 kB  Pullay stress =        0.00 kB
 VOLUME and BASIS-vectors are now :
 -----------------------------------------------------------------------------
  energy-cutoff  :      600.00
  volume of cell :      487.25
      direct lattice vectors                 reciprocal lattice vectors
     4.261913401 -4.991857554  0.000000000     0.117318198 -0.100163115  0.000000000
     4.261913401  4.991857554  0.000000000     0.117318198  0.100163115 -0.000000000
     0.000000000  0.000000000 11.451352101    -0.000000000  0.000000000  0.087325932
  length of vectors
     6.563729708  6.563729708 11.451352101     0.154260199  0.154260199  0.087325932

VASP's OUTCAR for polymorph S1, relaxed in r2SCAN+rVV10
  FREE ENERGIE OF THE ION-ELECTRON SYSTEM (eV)
  ---------------------------------------------------
  free  energy   TOTEN  =      -288.66416257 eV
  energy  without entropy=     -288.66416257  energy(sigma->0) =     -288.66416257
  in kB      -4.34693    -3.00811    -4.73305     0.00000     0.00000     0.00000
  external pressure =       -4.03 kB  Pullay stress =        0.00 kB
 VOLUME and BASIS-vectors are now :
 -----------------------------------------------------------------------------
  energy-cutoff  :      600.00
  volume of cell :      481.31
      direct lattice vectors                 reciprocal lattice vectors
     4.215577205 -4.992978073  0.000000000     0.118607720 -0.100140636  0.000000000
     4.215577205  4.992978073  0.000000000     0.118607720  0.100140636 -0.000000000
     0.000000000  0.000000000 11.433533590    -0.000000000  0.000000000  0.087462025
  length of vectors
     6.534594189  6.534594189 11.433533590     0.155228664  0.155228664  0.087462025

VASP's OUTCAR for polymorph S3, relaxed in r2SCAN+D3(BJ)
  FREE ENERGIE OF THE ION-ELECTRON SYSTEM (eV)
  ---------------------------------------------------
  free  energy   TOTEN  =      -595.90415228 eV
  energy  without entropy=     -595.90415228  energy(sigma->0) =     -595.90415228
 Edisp (eV)   -4.71353
  in kB      -3.13158    -3.22463    -4.69026     0.00000     0.00000     0.00000
  external pressure =       -3.68 kB  Pullay stress =        0.00 kB
 VOLUME and BASIS-vectors are now :
 -----------------------------------------------------------------------------
  energy-cutoff  :      600.00
  volume of cell :      897.12
      direct lattice vectors                 reciprocal lattice vectors
     7.958508696  0.000000000  0.000000000     0.125651682  0.000000000  0.000000000
     0.000000000  9.971921318  0.000000000     0.000000000  0.100281577  0.000000000
     0.000000000  0.000000000 11.304246748     0.000000000  0.000000000  0.088462329
  length of vectors
     7.958508696  9.971921318 11.304246748     0.125651682  0.100281577  0.088462329

VASP's OUTCAR for polymorph S3, relaxed in r2SCAN+D4
  FREE ENERGIE OF THE ION-ELECTRON SYSTEM (eV)
  ---------------------------------------------------
  free  energy   TOTEN  =      -594.59556811 eV
  energy  without entropy=     -594.59556811  energy(sigma->0) =     -594.59556811
  Edisp (eV):   -3.36021
  in kB      -4.50077    -4.15036    -5.65669     0.00000     0.00000     0.00000
  external pressure =       -4.77 kB  Pullay stress =        0.00 kB
 VOLUME and BASIS-vectors are now :
 -----------------------------------------------------------------------------
  energy-cutoff  :      600.00
  volume of cell :      907.26
      direct lattice vectors                 reciprocal lattice vectors
     8.041926744  0.000000000  0.000000000     0.124348310  0.000000000  0.000000000
     0.000000000  9.955454516  0.000000000     0.000000000  0.100447448  0.000000000
     0.000000000  0.000000000 11.332119830     0.000000000  0.000000000  0.088244743
  length of vectors
     8.041926744  9.955454516 11.332119830     0.124348310  0.100447448  0.088244743

VASP's OUTCAR for polymorph S3, relaxed in r2SCAN+rVV10
  FREE ENERGIE OF THE ION-ELECTRON SYSTEM (eV)
  ---------------------------------------------------
  free  energy   TOTEN  =      -288.92127406 eV
  energy  without entropy=     -288.92127406  energy(sigma->0) =     -288.92127406
  in kB      -4.95526    -4.77347    -4.86982     0.00000     0.00000     0.00000
  external pressure =       -4.87 kB  Pullay stress =        0.00 kB
 VOLUME and BASIS-vectors are now :
 -----------------------------------------------------------------------------
  energy-cutoff  :      600.00
  volume of cell :      448.76
      direct lattice vectors                 reciprocal lattice vectors
     3.985370674 -5.662249173  0.000000000     0.125458845 -0.088304132  0.000000000
     3.985370674  5.662249173  0.000000000     0.125458845  0.088304132 -0.000000000
     0.000000000  0.000000000  9.943123495    -0.000000000  0.000000000  0.100572018
  length of vectors
     6.924178298  6.924178298  9.943123495     0.153419495  0.153419495  0.100572018

VASP's OUTCAR for polymorph S4, relaxed in r2SCAN+D3(BJ)
  FREE ENERGIE OF THE ION-ELECTRON SYSTEM (eV)
  ---------------------------------------------------
  free  energy   TOTEN  =      -148.79848978 eV
  energy  without entropy=     -148.79848978  energy(sigma->0) =     -148.79848978
 Edisp (eV)   -1.07829
  in kB      -5.19265    -5.49231    -5.15546    -0.00000     0.00000     0.00000
  external pressure =       -5.28 kB  Pullay stress =        0.00 kB
 VOLUME and BASIS-vectors are now :
 -----------------------------------------------------------------------------
  energy-cutoff  :      600.00
  volume of cell :      243.49
      direct lattice vectors                 reciprocal lattice vectors
     5.846159062  0.000000000 -0.000000000     0.171052479  0.117067798  0.000000000
    -2.923079531  4.271029324  4.875876769     0.000000000  0.117067798  0.102545660
     2.923079531 -4.271029324  4.875876769     0.000000000 -0.117067798  0.102545660
  length of vectors
     5.846159062  7.110573795  7.110573795     0.207277157  0.155629309  0.155629309

VASP's OUTCAR for polymorph S4, relaxed in r2SCAN+D4
  FREE ENERGIE OF THE ION-ELECTRON SYSTEM (eV)
  ---------------------------------------------------
  free  energy   TOTEN  =      -148.50307602 eV
  energy  without entropy=     -148.50307602  energy(sigma->0) =     -148.50307602
  Edisp (eV):   -0.77743
  in kB      -4.57558    -4.50181    -4.93653    -0.00000     0.00000     0.00000
  external pressure =       -4.67 kB  Pullay stress =        0.00 kB
 VOLUME and BASIS-vectors are now :
 -----------------------------------------------------------------------------
  energy-cutoff  :      600.00
  volume of cell :      244.95
      direct lattice vectors                 reciprocal lattice vectors
     5.842514169  0.000000000 -0.000000000     0.171159191  0.116406543  0.000000000
    -2.921257084  4.295291193  4.880348507     0.000000000  0.116406543  0.102451700
     2.921257084 -4.295291193  4.880348507     0.000000000 -0.116406543  0.102451700
  length of vectors
     5.842514169  7.127487000  7.127487000     0.206992638  0.155070417  0.155070417

VASP's OUTCAR for polymorph S4, relaxed in r2SCAN+rVV10
  FREE ENERGIE OF THE ION-ELECTRON SYSTEM (eV)
  ---------------------------------------------------
  free  energy   TOTEN  =      -144.26826782 eV
  energy  without entropy=     -144.26826782  energy(sigma->0) =     -144.26826782
  in kB      -4.21221    -4.17182    -4.72678    -0.00000     0.00000     0.00000
  external pressure =       -4.37 kB  Pullay stress =        0.00 kB
 VOLUME and BASIS-vectors are now :
 -----------------------------------------------------------------------------
  energy-cutoff  :      600.00
  volume of cell :      242.06
      direct lattice vectors                 reciprocal lattice vectors
     5.839573997 -0.000000000 -0.000000000     0.171245368  0.117694551  0.000000000
    -2.919786999  4.248285049  4.878714100     0.000000000  0.117694551  0.102486022
     2.919786999 -4.248285049  4.878714100     0.000000000 -0.117694551  0.102486022
  length of vectors
     5.839573997  7.097530080  7.097530080     0.207790720  0.156062141  0.156062141

VASP's OUTCAR for polymorph S5, relaxed in r2SCAN+D3(BJ)
  FREE ENERGIE OF THE ION-ELECTRON SYSTEM (eV)
  ---------------------------------------------------
  free  energy   TOTEN  =      -148.79520029 eV
  energy  without entropy=     -148.79520029  energy(sigma->0) =     -148.79520029
 Edisp (eV)   -1.08394
  in kB      -5.11241    -5.11796    -5.18826     0.00000     0.00000     0.00000
  external pressure =       -5.14 kB  Pullay stress =        0.00 kB
 VOLUME and BASIS-vectors are now :
 -----------------------------------------------------------------------------
  energy-cutoff  :      600.00
  volume of cell :      242.30
      direct lattice vectors                 reciprocal lattice vectors
     0.000000000 -4.253933719  0.000000000     0.000000000 -0.235076535  0.000000000
    -5.841405201  0.000000000  0.000000000    -0.171191685  0.000000000  0.000000000
     0.000000000  0.000000000 -9.750888516     0.000000000  0.000000000 -0.102554757
  length of vectors
     4.253933719  5.841405201  9.750888516     0.235076535  0.171191685  0.102554757

VASP's OUTCAR for polymorph S5, relaxed in r2SCAN+D4
  FREE ENERGIE OF THE ION-ELECTRON SYSTEM (eV)
  ---------------------------------------------------
  free  energy   TOTEN  =      -148.49926369 eV
  energy  without entropy=     -148.49926369  energy(sigma->0) =     -148.49926369
  Edisp (eV):   -0.77714
  in kB      -4.65875    -4.55371    -4.66083     0.00000     0.00000    -0.00000
  external pressure =       -4.62 kB  Pullay stress =        0.00 kB
 VOLUME and BASIS-vectors are now :
 -----------------------------------------------------------------------------
  energy-cutoff  :      600.00
  volume of cell :      245.02
      direct lattice vectors                 reciprocal lattice vectors
     0.000000000 -4.299332856  0.000000000    -0.000000000 -0.232594227 -0.000000000
    -5.841328289  0.000000000  0.000000000    -0.171193939 -0.000000000 -0.000000000
     0.000000000  0.000000000 -9.756485640    -0.000000000 -0.000000000 -0.102495923
  length of vectors
     4.299332856  5.841328289  9.756485640     0.232594227  0.171193939  0.102495923

VASP's OUTCAR for polymorph S5, relaxed in r2SCAN+rVV10
  FREE ENERGIE OF THE ION-ELECTRON SYSTEM (eV)
  ---------------------------------------------------
  free  energy   TOTEN  =      -144.26505148 eV
  energy  without entropy=     -144.26505148  energy(sigma->0) =     -144.26505148
  in kB      -3.84977    -3.97935    -3.90955     0.00000     0.00000     0.02561
  external pressure =       -3.91 kB  Pullay stress =        0.00 kB
 VOLUME and BASIS-vectors are now :
 -----------------------------------------------------------------------------
  energy-cutoff  :      600.00
  volume of cell :      241.57
      direct lattice vectors                 reciprocal lattice vectors
     4.243770218 -0.000000000  0.001716185     0.235639447 -0.000000000  0.000192726
     0.000000000  5.834831109  0.000000000     0.000000000  0.171384566  0.000000000
    -0.007979167  0.000000000  9.755876896    -0.000041452  0.000000000  0.102502285
  length of vectors
     4.243770565  5.834831109  9.755880159     0.235639526  0.171384566  0.102502293

VASP's OUTCAR for polymorph S6, relaxed in r2SCAN+D3(BJ)
  FREE ENERGIE OF THE ION-ELECTRON SYSTEM (eV)
  ---------------------------------------------------
  free  energy   TOTEN  =      -223.27954097 eV
  energy  without entropy=     -223.27954097  energy(sigma->0) =     -223.27954097
 Edisp (eV)   -1.71370
  in kB      -3.95903    -3.95903    -3.26437     0.00000    -0.00000    -0.00000
  external pressure =       -3.73 kB  Pullay stress =        0.00 kB
 VOLUME and BASIS-vectors are now :
 -----------------------------------------------------------------------------
  energy-cutoff  :      600.00
  volume of cell :      347.76
      direct lattice vectors                 reciprocal lattice vectors
     0.000000000  0.000000000  4.033466670     0.000000000  0.000000000  0.247925688
     9.977876661 -0.000000000  0.000000000     0.100221724  0.057863039  0.000000000
    -4.988938331  8.641094665  0.000000000     0.000000000  0.115726079  0.000000000
  length of vectors
     4.033466670  9.977876661  9.977876661     0.247925688  0.115726079  0.115726079

VASP's OUTCAR for polymorph S6, relaxed in r2SCAN+D4
  FREE ENERGIE OF THE ION-ELECTRON SYSTEM (eV)
  ---------------------------------------------------
  free  energy   TOTEN  =      -222.81760355 eV
  energy  without entropy=     -222.81760355  energy(sigma->0) =     -222.81760355
  Edisp (eV):   -1.22332
  in kB      -4.96525    -4.96525    -4.91659     0.00000    -0.00000     0.00000
  external pressure =       -4.95 kB  Pullay stress =        0.00 kB
 VOLUME and BASIS-vectors are now :
 -----------------------------------------------------------------------------
  energy-cutoff  :      600.00
  volume of cell :      354.67
      direct lattice vectors                 reciprocal lattice vectors
     0.000000000  0.000000000  4.115505530     0.000000000  0.000000000  0.242983515
     9.975508309 -0.000000000  0.000000000     0.100245518  0.057876777  0.000000000
    -4.987754154  8.639043611  0.000000000     0.000000000  0.115753554  0.000000000
  length of vectors
     4.115505530  9.975508309  9.975508309     0.242983515  0.115753554  0.115753554

VASP's OUTCAR for polymorph S6, relaxed in r2SCAN+rVV10
  FREE ENERGIE OF THE ION-ELECTRON SYSTEM (eV)
  ---------------------------------------------------
  free  energy   TOTEN  =      -216.48147797 eV
  energy  without entropy=     -216.48147797  energy(sigma->0) =     -216.48147797
  in kB      -2.23502    -2.20150    -2.83167    -0.00000    -0.00000     0.00735
  external pressure =       -2.42 kB  Pullay stress =        0.00 kB
 VOLUME and BASIS-vectors are now :
 -----------------------------------------------------------------------------
  energy-cutoff  :      600.00
  volume of cell :      344.35
      direct lattice vectors                 reciprocal lattice vectors
     0.002363632 -0.000000000 -3.985063447     0.000098722  0.000000000 -0.250936975
    -9.989372386 -0.000000000 -0.003929949    -0.100106366 -0.057802412 -0.000059375
    -4.994686193  8.650158115 -0.001964975    -0.000000000  0.115604823 -0.000000000
  length of vectors
     3.985064148  9.989373159  9.988599974     0.250936994  0.115595877  0.115604823

VASP's OUTCAR for polymorph S7, relaxed in r2SCAN+D3(BJ)
  FREE ENERGIE OF THE ION-ELECTRON SYSTEM (eV)
  ---------------------------------------------------
  free  energy   TOTEN  =      -446.39641403 eV
  energy  without entropy=     -446.39641403  energy(sigma->0) =     -446.39641403
 Edisp (eV)   -3.39280
  in kB      -1.86252    -1.86252    -1.93962     0.00000    -0.00000    -0.00000
  external pressure =       -1.89 kB  Pullay stress =        0.00 kB
 VOLUME and BASIS-vectors are now :
 -----------------------------------------------------------------------------
  energy-cutoff  :      600.00
  volume of cell :      702.81
      direct lattice vectors                 reciprocal lattice vectors
     0.000000000  0.000000000  8.020006515     0.000000000 -0.000000000  0.124688178
    10.059249919  0.000000000  0.000000000     0.099410991  0.057394962 -0.000000000
    -5.029624959  8.711565973  0.000000000    -0.000000000  0.114789924  0.000000000
  length of vectors
     8.020006515 10.059249919 10.059249919     0.124688178  0.114789924  0.114789924

VASP's OUTCAR for polymorph S7, relaxed in r2SCAN+D4
  FREE ENERGIE OF THE ION-ELECTRON SYSTEM (eV)
  ---------------------------------------------------
  free  energy   TOTEN  =      -445.50155685 eV
  energy  without entropy=     -445.50155685  energy(sigma->0) =     -445.50155685
  Edisp (eV):   -2.40819
  in kB      -3.79660    -3.79660    -4.34386     0.00000    -0.00000    -0.00000
  external pressure =       -3.98 kB  Pullay stress =        0.00 kB
 VOLUME and BASIS-vectors are now :
 -----------------------------------------------------------------------------
  energy-cutoff  :      600.00
  volume of cell :      721.59
      direct lattice vectors                 reciprocal lattice vectors
     0.000000000  0.000000000  8.268834525     0.000000000  0.000000000  0.120936028
    10.038226321  0.000000000  0.000000000     0.099619192  0.057515168  0.000000000
    -5.019113161  8.693359003  0.000000000    -0.000000000  0.115030335  0.000000000
  length of vectors
     8.268834525 10.038226321 10.038226321     0.120936028  0.115030335  0.115030335

VASP's OUTCAR for polymorph S7, relaxed in r2SCAN+rVV10
  FREE ENERGIE OF THE ION-ELECTRON SYSTEM (eV)
  ---------------------------------------------------
  free  energy   TOTEN  =      -432.80330251 eV
  energy  without entropy=     -432.80330251  energy(sigma->0) =     -432.80330251
  in kB      -3.38074    -3.38074    -4.51564    -0.00000     0.00000     0.00000
  external pressure =       -3.76 kB  Pullay stress =        0.00 kB
 VOLUME and BASIS-vectors are now :
 -----------------------------------------------------------------------------
  energy-cutoff  :      600.00
  volume of cell :      709.19
      direct lattice vectors                 reciprocal lattice vectors
     0.000000000  0.000000000  8.114090997     0.000000000 -0.000000000  0.123242394
    10.046080785  0.000000000  0.000000000     0.099541306  0.057470200 -0.000000000
    -5.023040393  8.700161169  0.000000000    -0.000000000  0.114940399  0.000000000
  length of vectors
     8.114090997 10.046080785 10.046080785     0.123242394  0.114940399  0.114940399

VASP's OUTCAR for polymorph S8, relaxed in r2SCAN+D3(BJ)
  FREE ENERGIE OF THE ION-ELECTRON SYSTEM (eV)
  ---------------------------------------------------
  free  energy   TOTEN  =      -594.94201104 eV
  energy  without entropy=     -594.94201104  energy(sigma->0) =     -594.94201104
 Edisp (eV)   -4.33647
  in kB      -4.47645    -5.86517    -4.28322    -0.02373     0.07120     0.00223
  external pressure =       -4.87 kB  Pullay stress =        0.00 kB
 VOLUME and BASIS-vectors are now :
 -----------------------------------------------------------------------------
  energy-cutoff  :      600.00
  volume of cell :      969.70
      direct lattice vectors                 reciprocal lattice vectors
     4.244279135 -0.001476240  0.000383261     0.235611333  0.000207135  0.000103647
    -0.010026996 11.403513508  0.003912227     0.000030492  0.087692263  0.000102573
    -0.008793027 -0.023432018 20.035202975    -0.000004513 -0.000017127  0.049912125
  length of vectors
     4.244279409 11.403518588 20.035218607     0.235611447  0.087692328  0.049912128

VASP's OUTCAR for polymorph S8, relaxed in r2SCAN+D4
  FREE ENERGIE OF THE ION-ELECTRON SYSTEM (eV)
  ---------------------------------------------------
  free  energy   TOTEN  =      -593.75289595 eV
  energy  without entropy=     -593.75289595  energy(sigma->0) =     -593.75289595
  Edisp (eV):   -3.09511
  in kB      -3.68127    -5.27547    -3.64716    -0.00636     0.00904     0.00708
  external pressure =       -4.20 kB  Pullay stress =        0.00 kB
 VOLUME and BASIS-vectors are now :
 -----------------------------------------------------------------------------
  energy-cutoff  :      600.00
  volume of cell :      984.63
      direct lattice vectors                 reciprocal lattice vectors
     4.308901541 -0.000599866  0.000856956     0.232077716  0.000157433  0.000077748
    -0.007741398 11.406203343  0.011486765     0.000012196  0.087671555  0.000044371
    -0.006704598 -0.010138219 20.033826565    -0.000009934 -0.000050275  0.049915548
  length of vectors
     4.308901668 11.406211754 20.033830252     0.232077782  0.087671567  0.049915574

VASP's OUTCAR for polymorph S8, relaxed in r2SCAN+rVV10
  FREE ENERGIE OF THE ION-ELECTRON SYSTEM (eV)
  ---------------------------------------------------
  free  energy   TOTEN  =      -576.81835874 eV
  energy  without entropy=     -576.81835874  energy(sigma->0) =     -576.81835874
  in kB      -2.10395    -3.87190    -2.35339    -0.03269     0.11932    -0.00141
  external pressure =       -2.78 kB  Pullay stress =        0.00 kB
 VOLUME and BASIS-vectors are now :
 -----------------------------------------------------------------------------
  energy-cutoff  :      600.00
  volume of cell :      960.82
      direct lattice vectors                 reciprocal lattice vectors
     4.204991999 -0.001056775  0.000204679     0.237812590  0.000064051  0.000137360
    -0.003101959 11.406552462  0.051561739     0.000022006  0.087666523  0.000528963
    -0.011537522 -0.120862594 20.031388888    -0.000002487 -0.000225658  0.049920288
  length of vectors
     4.204992137 11.406669422 20.031756830     0.237812639  0.087668122  0.049920798

VASP's OUTCAR for polymorph S13, relaxed in r2SCAN+D3(BJ)
  FREE ENERGIE OF THE ION-ELECTRON SYSTEM (eV)
  ---------------------------------------------------
  free  energy   TOTEN  =      -297.82654852 eV
  energy  without entropy=     -297.82654852  energy(sigma->0) =     -297.82654852
 Edisp (eV)   -2.25995
  in kB      -4.03845    -4.37727    -4.02967     0.00000     0.00000    -0.01208
  external pressure =       -4.15 kB  Pullay stress =        0.00 kB
 VOLUME and BASIS-vectors are now :
 -----------------------------------------------------------------------------
  energy-cutoff  :      600.00
  volume of cell :      463.47
      direct lattice vectors                 reciprocal lattice vectors
     0.000000000 -6.219249839 -0.000000000     0.000000000 -0.160791096  0.000000000
    -7.963033603  0.000000000 -0.002298981    -0.125588196 -0.000000000  0.027414873
    -2.043003383  0.000000000 -9.359047995     0.000030850  0.000000000 -0.106855209
  length of vectors
     6.219249839  7.963033935  9.579438511     0.160791096  0.128545596  0.106855213

VASP's OUTCAR for polymorph S13, relaxed in r2SCAN+D4
  FREE ENERGIE OF THE ION-ELECTRON SYSTEM (eV)
  ---------------------------------------------------
  free  energy   TOTEN  =      -297.20744602 eV
  energy  without entropy=     -297.20744602  energy(sigma->0) =     -297.20744602
  Edisp (eV):   -1.62027
  in kB      -3.43394    -3.90558    -3.37347     0.00000     0.00000    -0.16314
  external pressure =       -3.57 kB  Pullay stress =        0.00 kB
 VOLUME and BASIS-vectors are now :
 -----------------------------------------------------------------------------
  energy-cutoff  :      600.00
  volume of cell :      468.27
      direct lattice vectors                 reciprocal lattice vectors
    -0.000000000 -6.258379522  0.000000000     0.000000000 -0.159785771  0.000000000
    -8.000151550  0.000000000 -0.007925731    -0.125024896  0.000000000  0.027520163
    -2.059125117  0.000000000 -9.354665106     0.000105927 -0.000000000 -0.106921852
  length of vectors
     6.258379522  8.000155476  9.578609267     0.159785771  0.128017905  0.106921904

VASP's OUTCAR for polymorph S13, relaxed in r2SCAN+rVV10
  FREE ENERGIE OF THE ION-ELECTRON SYSTEM (eV)
  ---------------------------------------------------
  free  energy   TOTEN  =      -288.80083214 eV
  energy  without entropy=     -288.80083214  energy(sigma->0) =     -288.80083214
  in kB      -3.91715    -4.23091    -4.01321     0.00000     0.00000     0.03488
  external pressure =       -4.05 kB  Pullay stress =        0.00 kB
 VOLUME and BASIS-vectors are now :
 -----------------------------------------------------------------------------
  energy-cutoff  :      600.00
  volume of cell :      463.66
      direct lattice vectors                 reciprocal lattice vectors
    -0.000000000 -6.220718398  0.000000000    -0.000000000 -0.160753138  0.000000000
    -7.964482870  0.000000000  0.040344939    -0.125415517  0.000000000  0.028014989
    -2.088077728  0.000000000 -9.347758250    -0.000541294  0.000000000 -0.106856608
  length of vectors
     6.220718398  7.964585055  9.578134103     0.160753138  0.128506387  0.106857979

VASP's OUTCAR for RbBO2, relaxed in r2SCAN+D3(BJ)
  FREE ENERGIE OF THE ION-ELECTRON SYSTEM (eV)
  ---------------------------------------------------
  free  energy   TOTEN  =      -273.34475369 eV
  energy  without entropy=     -273.34475369  energy(sigma->0) =     -273.34475369
 Edisp (eV)   -1.55320
  in kB      -1.32747    -1.32747    -1.43064    -0.00000    -0.00000     0.00000
  external pressure =       -1.36 kB  Pullay stress =        0.00 kB
 VOLUME and BASIS-vectors are now :
 -----------------------------------------------------------------------------
  energy-cutoff  :      600.00
  volume of cell :      378.90
      direct lattice vectors                 reciprocal lattice vectors
     0.000000000  0.000000000  7.580211734     0.000000000 -0.087750876  0.131922436
     6.579424572  3.798632548  2.526737245     0.075994488  0.131626314 -0.000000000
    -6.579424572  3.798632548  2.526737245    -0.075994488  0.131626314 -0.000000000
  length of vectors
     7.580211734  8.006424798  8.006424798     0.158441615  0.151988975  0.151988975

VASP's OUTCAR for RbBO2, relaxed in r2SCAN+D4
  FREE ENERGIE OF THE ION-ELECTRON SYSTEM (eV)
  ---------------------------------------------------
  free  energy   TOTEN  =      -272.77887537 eV
  energy  without entropy=     -272.77887537  energy(sigma->0) =     -272.77887537
  Edisp (eV):   -0.97644
  in kB      -1.26544    -1.26544    -1.39279     0.00000    -0.00000    -0.00000
  external pressure =       -1.31 kB  Pullay stress =        0.00 kB
 VOLUME and BASIS-vectors are now :
 -----------------------------------------------------------------------------
  energy-cutoff  :      600.00
  volume of cell :      382.01
      direct lattice vectors                 reciprocal lattice vectors
     0.000000000  0.000000000  7.632045716    -0.000000000 -0.087691414  0.131026469
     6.583885947  3.801208324  2.544015239     0.075942992  0.131537121 -0.000000000
    -6.583885947  3.801208324  2.544015239    -0.075942992  0.131537121 -0.000000000
  length of vectors
     7.632045716  8.016779429  8.016779429     0.157663311  0.151885985  0.151885985

VASP's OUTCAR for RbBO2, relaxed in r2SCAN+rVV10
  FREE ENERGIE OF THE ION-ELECTRON SYSTEM (eV)
  ---------------------------------------------------
  free  energy   TOTEN  =      -267.57142634 eV
  energy  without entropy=     -267.57142634  energy(sigma->0) =     -267.57142634
  in kB      -1.36519    -1.36519    -1.45916     0.00000    -0.00000    -0.00000
  external pressure =       -1.40 kB  Pullay stress =        0.00 kB
 VOLUME and BASIS-vectors are now :
 -----------------------------------------------------------------------------
  energy-cutoff  :      600.00
  volume of cell :      376.53
      direct lattice vectors                 reciprocal lattice vectors
    -0.000000000  0.000000000  7.540024442    -0.000000000 -0.087793222  0.132625565
     6.576251080  3.796800331  2.513341481     0.076031160  0.131689833 -0.000000000
    -6.576251080  3.796800331  2.513341481    -0.076031160  0.131689833 -0.000000000
  length of vectors
     7.540024442  7.998728426  7.998728426     0.159050904  0.152062321  0.152062321

VASP's OUTCAR for Cu2O, relaxed in r2SCAN+D3(BJ)
  FREE ENERGIE OF THE ION-ELECTRON SYSTEM (eV)
  ---------------------------------------------------
  free  energy   TOTEN  =       -59.30277570 eV
  energy  without entropy=      -59.30277570  energy(sigma->0) =      -59.30277570
 Edisp (eV)   -0.89734
  in kB     -11.30587   -11.30587   -11.30587     0.00000     0.00000     0.00000
  external pressure =      -11.31 kB  Pullay stress =        0.00 kB
 VOLUME and BASIS-vectors are now :
 -----------------------------------------------------------------------------
  energy-cutoff  :      600.00
  volume of cell :       75.57
      direct lattice vectors                 reciprocal lattice vectors
     4.227900292  0.000000000  0.000000000     0.236524026  0.000000000  0.000000000
     0.000000000  4.227900292  0.000000000     0.000000000  0.236524026  0.000000000
     0.000000000  0.000000000  4.227900292     0.000000000  0.000000000  0.236524026
  length of vectors
     4.227900292  4.227900292  4.227900292     0.236524026  0.236524026  0.236524026

VASP's OUTCAR for Cu2O, relaxed in r2SCAN+D4
  FREE ENERGIE OF THE ION-ELECTRON SYSTEM (eV)
  ---------------------------------------------------
  free  energy   TOTEN  =       -59.15975622 eV
  energy  without entropy=      -59.15975622  energy(sigma->0) =      -59.15975622
  Edisp (eV):   -0.75144
  in kB     -10.89419   -10.89419   -10.89419    -0.00000    -0.00000    -0.00000
  external pressure =      -10.89 kB  Pullay stress =        0.00 kB
 VOLUME and BASIS-vectors are now :
 -----------------------------------------------------------------------------
  energy-cutoff  :      600.00
  volume of cell :       75.88
      direct lattice vectors                 reciprocal lattice vectors
     4.233533000  0.000000000  0.000000000     0.236209332  0.000000000  0.000000000
     0.000000000  4.233533000  0.000000000     0.000000000  0.236209332  0.000000000
     0.000000000  0.000000000  4.233533000     0.000000000  0.000000000  0.236209332
  length of vectors
     4.233533000  4.233533000  4.233533000     0.236209332  0.236209332  0.236209332

VASP's OUTCAR for Cu2O, relaxed in r2SCAN+rVV10
  FREE ENERGIE OF THE ION-ELECTRON SYSTEM (eV)
  ---------------------------------------------------
  free  energy   TOTEN  =       -56.65848689 eV
  energy  without entropy=      -56.65848689  energy(sigma->0) =      -56.65848689
  in kB     -12.16148   -12.16148   -12.16148    -0.00000    -0.00000     0.00000
  external pressure =      -12.16 kB  Pullay stress =        0.00 kB
 VOLUME and BASIS-vectors are now :
 -----------------------------------------------------------------------------
  energy-cutoff  :      600.00
  volume of cell :       75.88
      direct lattice vectors                 reciprocal lattice vectors
     4.233533454  0.000000000  0.000000000     0.236209306  0.000000000  0.000000000
     0.000000000  4.233533454  0.000000000     0.000000000  0.236209306  0.000000000
     0.000000000  0.000000000  4.233533454     0.000000000  0.000000000  0.236209306
  length of vectors
     4.233533454  4.233533454  4.233533454     0.236209306  0.236209306  0.236209306
